# A pull to the peak of the stress for S1: Ca2GaBr3O10

Its self-consistent runs, the preliminary ones and those for corrections included. Energies and band edges depend on the cutoff and k-points, and different programs and functionals share no zero. A gap that is reported also takes in k-points off these meshes
| Program | Functional | Cutoff (eV) | Cell | Å³/atom | k-points | Energy (eV) | Band edges on its mesh (eV) | Pressure (GPa) | Largest force (eV/Å) |
| --- | --- | --- | --- | --- | --- | --- | --- | --- | --- |
| Our DFT code | r2scan+rvv10 (spin) | 500 | Ca4Ga2Br6O20 | 19.676 | 10 | −42961.72085 | 1.3908 3.4054 | −0.261 | 0.2179 |
| Our DFT code | r2scan+rvv10 (spin) | 500 | Ca4Ga2Br6O20 | 19.344 | 10 | −42961.77758 | 1.5550 3.6056 | −0.065 | 0.0349 |
| Our DFT code | r2scan+rvv10 (spin) | 500 | Ca4Ga2Br6O20 | 19.358 | 10 | −42961.77656 | 1.5473 3.6190 | 0.001 | 0.0078 |
| Our DFT code | r2scan+rvv10 (spin) | 500 | Ca4Ga2Br6O20 | 19.358 | 42 | −42961.77659 | 1.5444 3.6190 | 0.001 | 0.0078 |
| Our DFT code | r2scan+rvv10 (spin) | 500 | Ca4Ga2Br6O20 | 19.442 | 16 | −42961.76759 | 1.5164 3.5904 | −0.169 | 0.0016 |
| Our DFT code | r2scan+rvv10 (spin) | 500 | Ca4Ga2Br6O20 | 19.637 | 16 | −42961.75821 | 1.4363 3.5087 | −0.403 | 0.0013 |
| Our DFT code | r2scan+rvv10 (spin) | 500 | Ca4Ga2Br6O20 | 19.637 | 16 | −42961.76458 | 1.4241 3.5036 | −0.267 | 0.0006 |
| Our DFT code | r2scan+rvv10 (spin) | 500 | Ca4Ga2Br6O20 | 19.441 | 16 | −42961.76478 | 1.5289 3.5907 | −0.240 | 0.0015 |
| Our DFT code | r2scan+rvv10 (spin) | 500 | Ca4Ga2Br6O20 | 19.441 | 16 | −42961.76557 | 1.5180 3.5766 | −0.164 | 0.0026 |
| Our DFT code | r2scan+rvv10 (spin) | 500 | Ca4Ga2Br6O20 | 19.441 | 16 | −42961.76141 | 1.5119 3.5888 | −0.162 | 0.0008 |
| Our DFT code | r2scan+rvv10 (spin) | 500 | Ca4Ga2Br6O20 | 19.417 | 16 | −42961.76766 | 1.5289 3.6000 | −0.154 | 0.0013 |
| Our DFT code | r2scan+rvv10 (spin) | 500 | Ca4Ga2Br6O20 | 19.582 | 16 | −42961.64094 | 1.5046 3.5165 | −0.551 | 0.0012 |
| Our DFT code | r2scan+rvv10 (spin) | 500 | Ca4Ga2Br6O20 | 19.626 | 16 | −42961.64151 | 1.4855 3.5027 | −0.577 | 0.0026 |
| Our DFT code | r2scan+rvv10 (spin) | 500 | Ca4Ga2Br6O20 | 19.876 | 16 | −42961.30843 | 1.4162 3.3522 | −0.962 | 0.0040 |
| Our DFT code | r2scan+rvv10 (spin) | 500 | Ca4Ga2Br6O20 | 19.876 | 16 | −42961.30843 | 1.4161 3.3541 | −0.961 | 0.0015 |
| Our DFT code | r2scan+rvv10 (spin) | 500 | Ca4Ga2Br6O20 | 19.862 | 16 | −42961.30966 | 1.4191 3.3607 | −0.934 | 0.0018 |
| Our DFT code | r2scan+rvv10 (spin) | 500 | Ca4Ga2Br6O20 | 20.066 | 16 | −42960.86204 | 1.3814 3.2734 | −1.166 | 0.1810 |
| Our DFT code | r2scan+rvv10 (spin) | 500 | Ca4Ga2Br6O20 | 20.066 | 16 | −42960.87534 | 1.3811 3.2591 | −1.102 | 0.0005 |
| Our DFT code | r2scan+rvv10 (spin) | 500 | Ca4Ga2Br6O20 | 20.239 | 16 | −42960.88203 | 1.2936 3.1796 | −1.119 | 0.0026 |
| Our DFT code | r2scan+rvv10 (spin) | 500 | Ca4Ga2Br6O20 | 20.591 | 16 | −42960.68790 | 0.9879 3.2172 | −0.067 | 0.0065 |
| Our DFT code | r2scan+rvv10 (spin) | 500 | Ca4Ga2Br6O20 | 20.845 | 16 | −42960.70780 | 0.8751 3.1223 | −0.264 | 0.0108 |
| Our DFT code | r2scan+rvv10 (spin) | 500 | Ca4Ga2Br6O20 | 20.900 | 16 | −42960.71054 | 0.8508 3.1032 | −0.301 | 0.0025 |
| Our DFT code | r2scan+rvv10 (spin) | 500 | Ca4Ga2Br6O20 | 20.902 | 16 | −42960.71095 | 0.8489 3.1001 | −0.297 | 0.0062 |
| Our DFT code | r2scan+rvv10 (spin) | 500 | Ca4Ga2Br6O20 | 20.926 | 16 | −42960.71076 | 0.8342 3.0946 | −0.293 | 0.0106 |
| Our DFT code | r2scan+rvv10 (spin) | 500 | Ca4Ga2Br6O20 | 20.906 | 16 | −42960.71122 | 0.8467 3.0976 | −0.295 | 0.0051 |
| Our DFT code | r2scan+rvv10 (spin) | 500 | Ca4Ga2Br6O20 | 20.054 | 16 | −42961.09181 | 1.3681 3.2537 | −1.045 | 0.0023 |
| Our DFT code | r2scan+rvv10 (spin) | 500 | Ca4Ga2Br6O20 | 20.061 | 16 | −42961.09262 | 1.3624 3.2543 | −1.048 | 0.0016 |
| Our DFT code | r2scan+rvv10 (spin) | 500 | Ca4Ga2Br6O20 | 20.418 | 16 | −42960.74440 | 1.0738 3.2901 | 0.038 | 0.0024 |
| Our DFT code | r2scan+rvv10 (spin) | 500 | Ca4Ga2Br6O20 | 20.676 | 16 | −42960.76529 | 0.9643 3.1952 | −0.212 | 0.0039 |
| Our DFT code | r2scan+rvv10 (spin) | 500 | Ca4Ga2Br6O20 | 20.712 | 16 | −42960.76726 | 0.9474 3.1828 | −0.246 | 0.0085 |
| Our DFT code | r2scan+rvv10 (spin) | 500 | Ca4Ga2Br6O20 | 20.708 | 16 | −42960.76767 | 0.9470 3.1868 | −0.238 | 0.0089 |
| Our DFT code | r2scan+rvv10 (spin) | 500 | Ca4Ga2Br6O20 | 20.709 | 16 | −42960.76770 | 0.9466 3.1859 | −0.232 | 0.0081 |
| Our DFT code | r2scan+rvv10 (spin) | 500 | Ca4Ga2Br6O20 | 20.712 | 16 | −42960.76771 | 0.9452 3.1838 | −0.234 | 0.0075 |
| Our DFT code | r2scan+rvv10 (spin) | 500 | Ca4Ga2Br6O20 | 20.151 | 16 | −42960.97396 | 1.3359 3.2122 | −1.086 | 0.0118 |
| Our DFT code | r2scan+rvv10 (spin) | 500 | Ca4Ga2Br6O20 | 20.190 | 16 | −42960.97480 | 1.3158 3.1967 | −1.111 | 0.0077 |
| Our DFT code | r2scan+rvv10 (spin) | 500 | Ca4Ga2Br6O20 | 20.326 | 16 | −42960.76410 | 1.2603 3.1620 | −1.020 | 0.0114 |
| Our DFT code | r2scan+rvv10 (spin) | 500 | Ca4Ga2Br6O20 | 20.337 | 16 | −42960.76520 | 1.2513 3.1640 | −1.007 | 0.0090 |
| Our DFT code | r2scan+rvv10 (spin) | 500 | Ca4Ga2Br6O20 | 20.351 | 16 | −42960.76537 | 1.2433 3.1614 | −1.012 | 0.0098 |
